# Excerpts of the magnetic runs: Co3Mo5F26 (part 1 of 3)

The nominal charges in Co3Mo5F26 are Co +2, Mo +4 and F -1.

Starting structure, polymorph F3 (state F3-1), as r²SCAN+rVV10 relaxed it
atoms  volume (Å³ an atom)
34     13.294

Our DFT code, linear response in r²SCAN+U, polymorph F3, in a first state, with U in = Co 4.0 eV, Mo 4.0 eV, cell repeated 1×1×1
Crystal: 34 atoms, lattice volume = 452.007 Å³
Co (atom 26 and its equivalents): n₀ = 7.1390, χ₀ = -0.0346 eV⁻¹, χ = -0.0301 eV⁻¹, U = 4.249 eV
Co (atom 27 and its equivalents): n₀ = 7.1362, χ₀ = -0.0344 eV⁻¹, χ = -0.0300 eV⁻¹, U = 4.253 eV
Co (atom 28 and its equivalents): n₀ = 7.1369, χ₀ = -0.0338 eV⁻¹, χ = -0.0297 eV⁻¹, U = 4.059 eV
Mo (atom 29 and its equivalents): n₀ = 3.6573, χ₀ = -0.2328 eV⁻¹, χ = -0.1395 eV⁻¹, U = 2.869 eV
Mo (atom 30 and its equivalents): n₀ = 3.6745, χ₀ = -0.2378 eV⁻¹, χ = -0.1440 eV⁻¹, U = 2.737 eV
Mo (atom 31 and its equivalents): n₀ = 3.6522, χ₀ = -0.2353 eV⁻¹, χ = -0.1415 eV⁻¹, U = 2.813 eV
Mo (atom 32 and its equivalents): n₀ = 3.6758, χ₀ = -0.2351 eV⁻¹, χ = -0.1411 eV⁻¹, U = 2.832 eV
Mo (atom 33 and its equivalents): n₀ = 3.6834, χ₀ = -0.2386 eV⁻¹, χ = -0.1427 eV⁻¹, U = 2.817 eV

Our DFT code, linear response in r²SCAN+U, polymorph F3, in the lowest state of the search below, with U in = Co 4.19 eV, Mo 2.81 eV, cell repeated 1×1×1
Crystal: 34 atoms, lattice volume = 452.007 Å³
Co (atom 26 and its equivalents): n₀ = 7.1367, χ₀ = -0.0342 eV⁻¹, χ = -0.0298 eV⁻¹, U = 4.267 eV
Co (atom 27 and its equivalents): n₀ = 7.1339, χ₀ = -0.0341 eV⁻¹, χ = -0.0297 eV⁻¹, U = 4.277 eV
Co (atom 28 and its equivalents): n₀ = 7.1346, χ₀ = -0.0333 eV⁻¹, χ = -0.0293 eV⁻¹, U = 4.064 eV
Mo (atom 29 and its equivalents): n₀ = 3.7001, χ₀ = -0.2430 eV⁻¹, χ = -0.1431 eV⁻¹, U = 2.874 eV
Mo (atom 30 and its equivalents): n₀ = 3.7165, χ₀ = -0.2478 eV⁻¹, χ = -0.1478 eV⁻¹, U = 2.725 eV
Mo (atom 31 and its equivalents): n₀ = 3.6942, χ₀ = -0.2442 eV⁻¹, χ = -0.1449 eV⁻¹, U = 2.801 eV
Mo (atom 32 and its equivalents): n₀ = 3.7168, χ₀ = -0.2440 eV⁻¹, χ = -0.1444 eV⁻¹, U = 2.822 eV
Mo (atom 33 and its equivalents): n₀ = 3.7255, χ₀ = -0.2484 eV⁻¹, χ = -0.1463 eV⁻¹, U = 2.808 eV

U by element, polymorph F3. The U used comes from the state before the last search, as the mean over that element's sites, and the last column is how far it moves when recalculated in that search's lowest state
element  U used (eV)  from             change (eV)
Co       4.19         linear response  0.01
Mo       2.81         linear response  0.0

Occupation-matrix control in r²SCAN+U, polymorph F3, Co with 7 electrons: 12 of 12 starts converged (the shell has 10 high-spin fillings), and the lowest 10 are listed
start                            above lowest (eV an ion)  gap (eV)  moments (μB)
↑ z2 xz yz x2-y2 xy, ↓ yz x2-y2  0.0000                    1.81      Co |m| 2.63 to 2.67 Mo |m| 1.07 to 1.17
↑ z2 xz yz x2-y2 xy, ↓ z2 yz     0.0001                    1.81      Co |m| 2.63 to 2.67 Mo |m| 1.07 to 1.17
↑ z2 xz yz x2-y2 xy, ↓ z2 xz     0.0010                    1.80      Co |m| 2.63 to 2.67 Mo |m| 1.07 to 1.17
↑ z2 xz yz x2-y2 xy, ↓ x2-y2 xy  0.0010                    1.80      Co |m| 2.63 to 2.67 Mo |m| 1.07 to 1.17
↑ z2 xz yz x2-y2 xy, ↓ xz x2-y2  0.0010                    1.80      Co |m| 2.63 to 2.67 Mo |m| 1.07 to 1.17
↑ z2 xz yz x2-y2 xy, ↓ yz xy     0.1592                    1.62      Co |m| 2.63 to 2.67 Mo |m| 1.07 to 1.17
↑ z2 xz yz x2-y2 xy, ↓ xz yz     0.2684                    1.94      Co |m| 2.63 to 2.67 Mo |m| 1.07 to 1.17
↑ z2 xz yz x2-y2 xy, ↓ xz xy     0.3197                    1.75      Co |m| 2.63 to 2.68 Mo |m| 1.07 to 1.17
↑ z2 xz yz x2-y2 xy, ↓ z2 xy     0.6028                    1.89      Co |m| 2.62 to 2.67 Mo |m| 1.06 to 1.17
↑ xz yz x2-y2 xy, ↓ xz yz xy     1.0156                    1.88      Co |m| 0.89 to 0.90 Mo |m| 1.07 to 1.17

Occupation-matrix control in r²SCAN+U, polymorph F3, Mo with 2 electrons: 12 of 12 starts converged (the shell has 10 high-spin fillings), and the lowest 10 are listed
start               above lowest (eV an ion)  gap (eV)  moments (μB)
↑ xz xy, ↓ none     0.0000                    1.81      Co |m| 2.63 to 2.67 Mo |m| 1.07 to 1.17
↑ yz xy, ↓ none     0.0000                    1.81      Co |m| 2.63 to 2.67 Mo |m| 1.07 to 1.17
↑ xz yz, ↓ none     0.0000                    1.81      Co |m| 2.63 to 2.67 Mo |m| 1.07 to 1.17
↑ z2 xz, ↓ none     0.0000                    1.81      Co |m| 2.63 to 2.67 Mo |m| 1.07 to 1.17
↑ z2 yz, ↓ none     0.0000                    1.81      Co |m| 2.63 to 2.67 Mo |m| 1.07 to 1.17
↑ xz x2-y2, ↓ none  0.0000                    1.81      Co |m| 2.63 to 2.67 Mo |m| 1.07 to 1.17
↑ yz x2-y2, ↓ none  0.0000                    1.81      Co |m| 2.63 to 2.67 Mo |m| 1.07 to 1.17
↑ z2 x2-y2, ↓ none  0.0000                    1.81      Co |m| 2.63 to 2.67 Mo |m| 1.07 to 1.17
↑ x2-y2 xy, ↓ none  0.1648                    1.12      Co |m| 2.63 to 2.68 Mo |m| 1.07 to 1.17
↑ z2 xy, ↓ none     0.1649                    1.12      Co |m| 2.63 to 2.68 Mo |m| 1.07 to 1.17

U-ramping in r²SCAN+U, polymorph F3
share of U  E (eV)        gap (eV)
0           -61297.06155  0.571
0.1         -61295.84947  0.697
0.2         -61294.65167  0.823
0.4         -61292.2941   1.078
0.6         -61289.98239  1.332
0.8         -61287.71238  1.583
1           -61285.48125  1.827

The routes to the ground state at that U, polymorph F3. Each is named for its start, which the run is free to leave. The fillings tried have the nominal charge's count of electrons, or one within an electron of it. Where none of them beat the state that the search began with, an element's lowest filling is that state's
route                          E (eV)        gap (eV)  moments (μB)
lowest of all                  -61285.64551  1.87      Co +2.63,-2.64,-2.67 Mo -1.16,+1.07,+1.09,-1.14,-1.06
each element's lowest filling  -61285.60875  1.812     Co +2.63,+2.64,+2.67 Mo +1.17,+1.09,+1.12,+1.16,+1.07
Our code's search              -61285.64551  1.87      Co +2.63,-2.64,-2.67 Mo -1.16,+1.07,+1.09,-1.14,-1.06
U-ramping                      -61285.48125  1.827     Co +2.63,+2.64,+2.67 Mo +1.17,+1.09,+1.12,+1.16,+1.07

Unlike fillings after relaxation of the cell and atoms in r²SCAN+U+D4, polymorph F3. The spin orders are calculated on filling 1
state      atoms  volume (Å³ an atom)  space group  E (eV)        gap (eV)  moments (μB)
filling 1  34     13.661               P1           -61287.49434  1.802     Co +2.65,+2.67,+2.69 Mo +1.18,+1.09,+1.11,+1.15,+1.07
filling 2  34     13.63                P1           -61285.12663  2.063     Co +2.65,+2.67,+2.69 Mo -0.00,+0.01,+0.01,+0.01,+0.01
filling 3  34     13.638               P1           -61287.05885  1.565     Co +2.66,+2.65,+2.69 Mo +1.19,+1.09,+1.13,+1.16,+1.07

The same in HSE06+D4, polymorph F3
state      E (eV)        gap (eV)  moments (μB)
filling 1  -61189.23865  2.117     Co +2.65,+2.66,+2.68 Mo +1.18,+1.09,+1.11,+1.15,+1.07
filling 3  -61189.19017  2.036     Co +2.65,+2.64,+2.68 Mo +1.18,+1.09,+1.12,+1.15,+1.06
filling 2  -61187.23041  2.26      Co +2.65,+2.66,+2.68 Mo -0.00,+0.01,+0.01,+0.01,+0.01

The primitive cell to which the supercells and wavevectors below refer, and its spins, polymorph F3
a =   0.4813  -7.7401   0.0044  (Å; length 7.755)
b =  -7.7445   0.0534  -0.0032  (Å; length 7.745)
c =  -3.6359  -3.8405  -7.7514  (Å; length 9.384)
element  fractional position   moment (μB)
Co       0.2824 0.7610 0.4797  +2.65
Co       0.0211 0.0008 0.9995  +2.67
Co       0.5465 0.5247 0.9496  +2.69
Mo       0.7621 0.2395 0.5211  +1.18
Mo       0.0253 0.5027 0.9947  +1.09
Mo       0.5367 0.0145 0.9684  +1.11
Mo       0.7650 0.7438 0.5136  +1.15
Mo       0.2815 0.2600 0.4827  +1.07

Collinear spin orders in r²SCAN+U, polymorph F3: the lowest 14 of 38, each against parallel spins in its own supercell (rows of the matrix on the primitive cell)
supercell    spins             above parallel (meV a primitive cell)  gap (eV)
100/010/001  uddduudd          -32.463                                1.87
100/010/001  uudduuuu          -29.348                                1.83
100/010/001  udduuudd          -29.095                                1.88
100/010/001  uuududud          -25.045                                1.87
100/010/001  uuuuuddd          -24.998                                1.86
100/010/002  duduuududduddduu  -22.500                                1.86
100/010/001  uuuudddd          -22.319                                1.85
101/011/002  ddduddduuudduudu  -22.312                                1.85
100/010/002  dududuudddududuu  -21.509                                1.86
100/010/001  uuuduuuu          -20.427                                1.81
100/010/001  uudududd          -20.348                                1.83
101/011/002  dddduduuuduududd  -18.180                                1.87
100/010/002  uuudduddddduuduu  -17.639                                1.84
100/010/002  dddduuuduuuudddd  -15.760                                1.83



Our DFT code, HSE06, polymorph F3, the lowest order, run in supercell 100/010/001
Crystal: 34 atoms, lattice volume = 464.485 Å³
Magnetization: -5.0000 μB (149.0000 up, 154.0000 down)
Absolute magnetization: 18.9556 μB (∫|ρ↑−ρ↓|, with the PAW one-centre terms)
E sigma→0 (E₀):  -61185.742678 eV

Our DFT code, HSE06, polymorph F3, a rival (uudduuuu in 100/010/001), run in supercell 100/010/001
Crystal: 34 atoms, lattice volume = 464.485 Å³
Magnetization: 9.0000 μB (156.0000 up, 147.0000 down)
Absolute magnetization: 18.9636 μB (∫|ρ↑−ρ↓|, with the PAW one-centre terms)
E sigma→0 (E₀):  -61185.738371 eV

That rival above the lowest order, polymorph F3. It is the closest among the orders that fit one supercell with the lowest, kept their moments before the hybrid and differ from it in the fitted pairs' alignments. The hybrid's difference is rounded to a hundredth of a meV
functional  meV a primitive cell
r²SCAN+U    3.115
HSE06       4.310

No Monte Carlo for polymorph F3, as the fit doesn't determine the couplings: it misses an order that is left out by over two fifths of the rms energy
range of the orders' energies, a spin, over k_B (K): 58.5

The lowest order after its own relaxation in r²SCAN+U+D4, polymorph F3
state         atoms  volume (Å³ an atom)  space group  E (eV)       gap (eV)  moments (μB)
lowest order  34     13.621               P1           -61287.5292  1.862     Co +2.65,-2.67,-2.69 Mo -1.17,+1.07,+1.09,-1.14,-1.06



Our DFT code, the lowest of the runs with spin–orbit coupling, polymorph F3. Fully relativistic potentials give this energy a zero of its own.
  R²SCAN+U gives a shell that isn't half full too little orbital moment, in an f shell by several times, so its orbital and total
  moments here are unreliable
Magnetization: |M| = 4.9948 μB,  M = (-0.0020, -4.9948, +0.0000) μB
E sigma→0 (E₀):  -61251.858581 eV
--- Hubbard shell moments (per corrected site; Tr N in electrons; μ in μ_B) ---
  shell 0 (Co): Tr N=7.1320  μ_S=(-0.0006, +2.8257, -0.0000)  μ_L=(-0.0053, +0.1020, +0.0011)  μ=(-0.0058, +2.9277, +0.0010)
  shell 1 (Co): Tr N=7.1292  μ_S=(-0.0003, -2.8316, -0.0001)  μ_L=(+0.0008, -0.1007, +0.0008)  μ=(+0.0006, -2.9323, +0.0007)
  shell 2 (Co): Tr N=7.1337  μ_S=(-0.0002, -2.8324, -0.0000)  μ_L=(+0.0003, -0.0905, -0.0001)  μ=(+0.0001, -2.9229, -0.0001)
  shell 3 (Mo): Tr N=3.6966  μ_S=(+0.0017, -1.7834, -0.0000)  μ_L=(+0.0034, +0.0737, +0.0002)  μ=(+0.0051, -1.7097, +0.0002)
  shell 4 (Mo): Tr N=3.7098  μ_S=(-0.0001, +1.7320, -0.0001)  μ_L=(+0.0031, -0.1439, -0.0022)  μ=(+0.0030, +1.5881, -0.0023)
  (the other shells' lines are left out)

Our DFT code, high-frequency dielectric response in HSE06, polymorph F3
The run left the spins that it started with, so it sets no share of exact exchange, and the final method is HSE06+D4.

On the structure relaxed in HSE06+D4, polymorph F3 (34 atoms, P1, 13.577 Å³ an atom). The gaps are between the points of a coarse k-mesh, and so are upper limits
method and order          E (eV)        gap (eV)  net moment (μB)  moments (μB)
HSE06+D4, lowest order    -61189.40113  2.177     -5.0             Co +2.64,-2.65,-2.67 Mo -1.15,+1.05,+1.06,-1.11,-1.03
HSE06+D4, parallel spins  -61189.32905  2.138     19.0             Co +2.64,+2.66,+2.68 Mo +1.16,+1.07,+1.09,+1.13,+1.04


Starting structure, polymorph S45, as r²SCAN+rVV10 relaxed it
atoms  volume (Å³ an atom)
34     12.358

Our DFT code, linear response in r²SCAN+U, polymorph S45, in a first state, with U in = Co 4.0 eV, Mo 4.0 eV, cell repeated 1×1×1
Crystal: 34 atoms, lattice volume = 420.160 Å³
Co (atom 26 and its equivalents): n₀ = 7.1397, χ₀ = -0.0331 eV⁻¹, χ = -0.0292 eV⁻¹, U = 4.017 eV
Co (atom 27 and its equivalents): n₀ = 7.1316, χ₀ = -0.0325 eV⁻¹, χ = -0.0288 eV⁻¹, U = 4.012 eV
Co (atom 28 and its equivalents): n₀ = 7.1325, χ₀ = -0.0330 eV⁻¹, χ = -0.0290 eV⁻¹, U = 4.116 eV
Mo (atom 29 and its equivalents): n₀ = 3.6746, χ₀ = -0.2335 eV⁻¹, χ = -0.1396 eV⁻¹, U = 2.880 eV
Mo (atom 30 and its equivalents): n₀ = 3.6704, χ₀ = -0.2363 eV⁻¹, χ = -0.1429 eV⁻¹, U = 2.766 eV
Mo (atom 31 and its equivalents): n₀ = 3.6901, χ₀ = -0.2385 eV⁻¹, χ = -0.1420 eV⁻¹, U = 2.845 eV
Mo (atom 32 and its equivalents): n₀ = 3.6556, χ₀ = -0.2345 eV⁻¹, χ = -0.1408 eV⁻¹, U = 2.836 eV
Mo (atom 33 and its equivalents): n₀ = 3.6512, χ₀ = -0.2357 eV⁻¹, χ = -0.1412 eV⁻¹, U = 2.835 eV

Our DFT code, linear response in r²SCAN+U, polymorph S45, in the lowest state of the search below, with U in = Co 4.05 eV, Mo 2.83 eV, cell repeated 1×1×1
Crystal: 34 atoms, lattice volume = 420.160 Å³
Co (atom 26 and its equivalents): n₀ = 7.1387, χ₀ = -0.0332 eV⁻¹, χ = -0.0292 eV⁻¹, U = 4.053 eV
Co (atom 27 and its equivalents): n₀ = 7.1306, χ₀ = -0.0326 eV⁻¹, χ = -0.0288 eV⁻¹, U = 4.049 eV
Co (atom 28 and its equivalents): n₀ = 7.1310, χ₀ = -0.0336 eV⁻¹, χ = -0.0294 eV⁻¹, U = 4.208 eV
Mo (atom 29 and its equivalents): n₀ = 3.7163, χ₀ = -0.2440 eV⁻¹, χ = -0.1431 eV⁻¹, U = 2.887 eV
Mo (atom 30 and its equivalents): n₀ = 3.7139, χ₀ = -0.2463 eV⁻¹, χ = -0.1467 eV⁻¹, U = 2.754 eV
Mo (atom 31 and its equivalents): n₀ = 3.7318, χ₀ = -0.2490 eV⁻¹, χ = -0.1457 eV⁻¹, U = 2.843 eV
Mo (atom 32 and its equivalents): n₀ = 3.6977, χ₀ = -0.2437 eV⁻¹, χ = -0.1442 eV⁻¹, U = 2.829 eV
Mo (atom 33 and its equivalents): n₀ = 3.6930, χ₀ = -0.2456 eV⁻¹, χ = -0.1447 eV⁻¹, U = 2.836 eV

U by element, polymorph S45. The U used comes from the state before the last search, as the mean over that element's sites, and the last column is how far it moves when recalculated in that search's lowest state
element  U used (eV)  from             change (eV)
Co       4.05         linear response  0.05
Mo       2.83         linear response  0.0

Occupation-matrix control in r²SCAN+U, polymorph S45, Co with 7 electrons: 12 of 12 starts converged (the shell has 10 high-spin fillings), and the lowest 10 are listed
start                            above lowest (eV an ion)  gap (eV)  moments (μB)
↑ z2 xz yz x2-y2 xy, ↓ z2 xy     0.0000                    1.79      Co |m| 2.65 to 2.66 Mo |m| 1.08 to 1.14
↑ z2 xz yz x2-y2 xy, ↓ z2 xz     0.0000                    1.79      Co |m| 2.65 to 2.66 Mo |m| 1.08 to 1.14
↑ z2 xz yz x2-y2 xy, ↓ x2-y2 xy  0.0000                    1.79      Co |m| 2.65 to 2.66 Mo |m| 1.08 to 1.14
↑ z2 xz yz x2-y2 xy, ↓ z2 x2-y2  0.0000                    1.79      Co |m| 2.65 to 2.66 Mo |m| 1.08 to 1.14
↑ z2 xz yz x2-y2 xy, ↓ z2 yz     0.0016                    1.79      Co |m| 2.65 to 2.66 Mo |m| 1.08 to 1.14
↑ z2 xz yz x2-y2 xy, ↓ yz xy     0.0105                    1.79      Co |m| 2.65 to 2.66 Mo |m| 1.08 to 1.14
↑ z2 xz yz x2-y2 xy, ↓ xz x2-y2  0.0118                    1.80      Co |m| 2.65 to 2.66 Mo |m| 1.08 to 1.14
↑ z2 xz yz x2-y2 xy, ↓ xz yz     0.2957                    2.01      Co |m| 2.65 to 2.66 Mo |m| 1.08 to 1.14
↑ z2 xz yz x2-y2 xy, ↓ xz xy     0.3309                    1.62      Co |m| 2.65 to 2.66 Mo |m| 1.08 to 1.14
↑ z2 xz yz x2-y2 xy, ↓ yz x2-y2  0.6671                    1.71      Co |m| 2.65 to 2.66 Mo |m| 1.07 to 1.14

Occupation-matrix control in r²SCAN+U, polymorph S45, Mo with 2 electrons: 12 of 12 starts converged, and the lowest 10 end within 1 meV an ion of each other
above lowest (eV an ion)  gap (eV)  moments (μB)
0.0000                    1.79      Co |m| 2.65 to 2.66 Mo |m| 1.08 to 1.14

U-ramping in r²SCAN+U, polymorph S45
share of U  E (eV)        gap (eV)
0           -61297.01981  0.429
0.1         -61295.80033  0.581
0.2         -61294.5971   0.729
0.4         -61292.23443  1.025
0.6         -61289.92158  1.314
0.8         -61287.65239  1.598
1           -61285.42292  1.871

The routes to the ground state at that U, polymorph S45. Each is named for its start, which the run is free to leave. The fillings tried have the nominal charge's count of electrons, or one within an electron of it. Where none of them beat the state that the search began with, an element's lowest filling is that state's
route                          E (eV)        gap (eV)  moments (μB)
lowest of all                  -61285.50838  1.846     Co -2.64,-2.65,-2.66 Mo +1.10,+1.08,+1.06,+1.10,+1.12
each element's lowest filling  -61285.44261  1.792     Co +2.65,+2.66,+2.66 Mo +1.10,+1.11,+1.08,+1.13,+1.14
Our code's search              -61285.50838  1.846     Co -2.64,-2.65,-2.66 Mo +1.10,+1.08,+1.06,+1.10,+1.12
U-ramping                      -61285.42292  1.871     Co +2.65,+2.65,+2.66 Mo +1.10,-1.08,+1.08,+1.12,-1.11

Unlike fillings after relaxation of the cell and atoms in r²SCAN+U+D4, polymorph S45. The spin orders are calculated on filling 1
state      atoms  volume (Å³ an atom)  space group  E (eV)        gap (eV)  moments (μB)
filling 1  34     12.728               P1           -61287.41217  1.843     Co +2.66,+2.67,+2.68 Mo +1.11,+1.11,+1.08,+1.13,+1.14
filling 2  34     12.732               P1           -61287.38638  1.829     Co +2.67,+2.67,+2.68 Mo +1.10,+1.11,+1.08,+1.14,+1.14
filling 3  34     12.693               P1           -61285.16618  2.088     Co +2.66,+2.67,+2.67 Mo +0.00,+0.02,+0.01,+0.01,+0.01

The same in HSE06+D4, polymorph S45
state      E (eV)        gap (eV)  moments (μB)
filling 1  -61189.03536  2.113     Co +2.66,+2.67,+2.67 Mo +1.10,+1.11,+1.07,+1.13,+1.14
filling 2  -61189.01202  2.102     Co +2.66,+2.67,+2.67 Mo +1.10,+1.10,+1.07,+1.13,+1.14
filling 3  -61187.09447  2.225     Co +2.65,+2.66,+2.67 Mo +0.00,+0.02,+0.01,+0.01,+0.01

The primitive cell to which the supercells and wavevectors below refer, and its spins, polymorph S45
a =  -7.5904  -0.0307  -0.0667  (Å; length 7.591)
b =  -0.7564   0.0286  -7.5633  (Å; length 7.601)
c =  -0.9311  -7.5485   0.0295  (Å; length 7.606)
element  fractional position   moment (μB)
Co       0.3294 0.2370 0.7650  +2.66
Co       0.8119 0.1951 0.2956  +2.67
Co       0.8245 0.7293 0.8156  +2.67
Mo       0.2270 0.7760 0.2564  +1.11
Mo       0.8224 0.2273 0.7951  +1.11
Mo       0.3086 0.2571 0.2670  +1.08
Mo       0.3318 0.7344 0.7404  +1.13
Mo       0.7308 0.7160 0.3272  +1.14

Collinear spin orders in r²SCAN+U, polymorph S45: the lowest 14 of 32, each against parallel spins in its own supercell (rows of the matrix on the primitive cell)
supercell    spins             above parallel (meV a primitive cell)  gap (eV)
100/010/001  uuuddddd          -56.900                                1.90
100/010/001  uuuudddd          -52.094                                1.91
100/010/001  uduududu          -49.655                                1.87
100/010/001  uuudddud          -45.553                                1.91
100/010/001  ududdddu          -45.356                                1.87
100/010/001  udduuddu          -43.470                                1.90
110/020/001  uududdduddudduud  -37.555                                1.88
110/020/001  ddududuuuududddd  -34.047                                1.95
100/010/001  uddduddd          -33.805                                1.88
100/010/001  uuduuudu          -31.240                                1.85
100/010/001  uuddduud          -30.285                                1.94
100/010/001  ududdudd          -30.227                                1.87
110/020/001  uuduudddduudduuu  -29.868                                1.89
100/010/001  uduudddd          -29.584                                1.88

The order that is called the lowest from here on, polymorph S45
uuuddddd in 100/010/001


Our DFT code, HSE06, polymorph S45, the lowest order, run in supercell 100/010/001
Crystal: 34 atoms, lattice volume = 432.740 Å³
Magnetization: -1.0000 μB (151.0000 up, 152.0000 down)
Absolute magnetization: 18.8421 μB (∫|ρ↑−ρ↓|, with the PAW one-centre terms)
E sigma→0 (E₀):  -61185.272072 eV

Our DFT code, HSE06, polymorph S45, a rival (uuuudddd in 100/010/001), run in supercell 100/010/001
Crystal: 34 atoms, lattice volume = 432.740 Å³
Magnetization: 3.0000 μB (153.0000 up, 150.0000 down)
Absolute magnetization: 18.7068 μB (∫|ρ↑−ρ↓|, with the PAW one-centre terms)
E sigma→0 (E₀):  -61185.276893 eV

That rival above the lowest order, polymorph S45. It is the closest among the orders that fit one supercell with the lowest, kept their moments before the hybrid and differ from it in the fitted pairs' alignments. The hybrid's difference is rounded to a hundredth of a meV
functional  meV a primitive cell
r²SCAN+U    4.806
HSE06       -4.820



The lowest order after its own relaxation in r²SCAN+U+D4, polymorph S45
state         atoms  volume (Å³ an atom)  space group  E (eV)        gap (eV)  moments (μB)
lowest order  34     12.663               P1           -61287.47335  1.893     Co +2.65,+2.67,+2.67 Mo -1.10,-1.09,-1.06,-1.11,-1.12



Our DFT code, the lowest of the runs with spin–orbit coupling, polymorph S45. Fully relativistic potentials give this energy a zero of its own.
  R²SCAN+U gives a shell that isn't half full too little orbital moment, in an f shell by several times, so its orbital and total
  moments here are unreliable
Magnetization: |M| = 0.9896 μB,  M = (-0.9896, +0.0028, +0.0001) μB
E sigma→0 (E₀):  -61251.687900 eV
--- Hubbard shell moments (per corrected site; Tr N in electrons; μ in μ_B) ---
  shell 0 (Co): Tr N=7.1416  μ_S=(+2.8218, +0.0003, -0.0005)  μ_L=(+0.0950, +0.0055, +0.0030)  μ=(+2.9168, +0.0058, +0.0025)
  shell 1 (Co): Tr N=7.1322  μ_S=(+2.8330, +0.0002, -0.0000)  μ_L=(+0.0907, +0.0002, +0.0020)  μ=(+2.9237, +0.0004, +0.0020)
  shell 2 (Co): Tr N=7.1330  μ_S=(+2.8306, +0.0000, -0.0004)  μ_L=(+0.0979, -0.0008, +0.0024)  μ=(+2.9285, -0.0007, +0.0020)
  shell 3 (Mo): Tr N=3.7074  μ_S=(-1.7924, -0.0001, -0.0001)  μ_L=(+0.0989, -0.0027, -0.0033)  μ=(-1.6935, -0.0028, -0.0035)
  shell 4 (Mo): Tr N=3.7124  μ_S=(-1.7474, +0.0015, +0.0020)  μ_L=(+0.0557, +0.0024, -0.0311)  μ=(-1.6917, +0.0039, -0.0290)
  (the other shells' lines are left out)

Our DFT code, high-frequency dielectric tensor by linear response in HSE06, polymorph S45, and the hybrid's share of exact exchange
  2.764    0.010    0.019
  0.010    2.682    0.006
  0.019    0.006    2.673
3 / trace = 3 / 8.119 = 0.37

On the structure relaxed in r2SCAN+EpsX+D4, polymorph S45 (34 atoms, P1, 12.473 Å³ an atom). The gaps are between the points of a coarse k-mesh, and so are upper limits
method and order                E (eV)        gap (eV)  net moment (μB)  moments (μB)
r2SCAN+EpsX+D4, lowest order    -61273.11009  4.755     -1.0             Co +2.68,+2.70,+2.70 Mo -1.09,-1.08,-1.06,-1.10,-1.11
r2SCAN+EpsX+D4, parallel spins  -61273.0591   4.746     19.0             Co +2.69,+2.70,+2.70 Mo +1.09,+1.10,+1.07,+1.12,+1.13
HSE06+D4, lowest order          -61189.16799  2.12      -1.0             Co +2.63,+2.65,+2.65 Mo -1.07,-1.05,-1.03,-1.07,-1.08

The lowest order's own cell after that relaxation, and its moments over 0.3 μB, polymorph S45
a =  -7.5284  -0.0284  -0.0509  (Å; length 7.529)
b =  -0.7349   0.0194  -7.5156  (Å; length 7.551)
c =  -0.9213  -7.5036   0.0220  (Å; length 7.560)
element  fractional position   moment (μB)
Co       0.3287 0.2369 0.7654  +2.69
Co       0.8122 0.1960 0.2946  +2.69
Co       0.8240 0.7283 0.8154  +2.70
Mo       0.2271 0.7766 0.2562  -1.09
Mo       0.8221 0.2265 0.7948  -1.08
Mo       0.3080 0.2575 0.2672  -1.06
Mo       0.3327 0.7345 0.7398  -1.10
Mo       0.7311 0.7154 0.3280  -1.11

Starting structure, polymorph S52, as r²SCAN+rVV10 relaxed it
atoms  volume (Å³ an atom)
34     12.744

Our DFT code, linear response in r²SCAN+U, polymorph S52, in a first state, with U in = Co 4.0 eV, Mo 4.0 eV, cell repeated 1×1×1
Crystal: 34 atoms, lattice volume = 433.284 Å³
Co (atom 26 and its equivalents): n₀ = 7.1349, χ₀ = -0.0340 eV⁻¹, χ = -0.0298 eV⁻¹, U = 4.085 eV
Co (atom 28 and its equivalents): n₀ = 7.1325, χ₀ = -0.0334 eV⁻¹, χ = -0.0293 eV⁻¹, U = 4.206 eV
Mo (atom 29 and its equivalents): n₀ = 3.6853, χ₀ = -0.2394 eV⁻¹, χ = -0.1423 eV⁻¹, U = 2.846 eV
Mo (atom 30 and its equivalents): n₀ = 3.6595, χ₀ = -0.2347 eV⁻¹, χ = -0.1406 eV⁻¹, U = 2.850 eV
Mo (atom 32 and its equivalents): n₀ = 3.6801, χ₀ = -0.2323 eV⁻¹, χ = -0.1396 eV⁻¹, U = 2.857 eV
Mo (atom 33 and its equivalents): n₀ = 3.6470, χ₀ = -0.2320 eV⁻¹, χ = -0.1413 eV⁻¹, U = 2.761 eV

Our DFT code, linear response in r²SCAN+U, polymorph S52, in the lowest state of the search below, with U in = Co 4.13 eV, Mo 2.83 eV, cell repeated 1×1×1
Crystal: 34 atoms, lattice volume = 433.284 Å³
Co (atom 26 and its equivalents): n₀ = 7.1331, χ₀ = -0.0337 eV⁻¹, χ = -0.0296 eV⁻¹, U = 4.104 eV
Co (atom 28 and its equivalents): n₀ = 7.1308, χ₀ = -0.0332 eV⁻¹, χ = -0.0291 eV⁻¹, U = 4.236 eV
Mo (atom 29 and its equivalents): n₀ = 3.7267, χ₀ = -0.2498 eV⁻¹, χ = -0.1460 eV⁻¹, U = 2.843 eV
Mo (atom 30 and its equivalents): n₀ = 3.7005, χ₀ = -0.2434 eV⁻¹, χ = -0.1439 eV⁻¹, U = 2.840 eV
Mo (atom 32 and its equivalents): n₀ = 3.7222, χ₀ = -0.2426 eV⁻¹, χ = -0.1432 eV⁻¹, U = 2.860 eV
Mo (atom 33 and its equivalents): n₀ = 3.6882, χ₀ = -0.2406 eV⁻¹, χ = -0.1448 eV⁻¹, U = 2.745 eV

U by element, polymorph S52. The U used comes from the state before the last search, as the mean over that element's sites, and the last column is how far it moves when recalculated in that search's lowest state
element  U used (eV)  from             change (eV)
Co       4.13         linear response  0.02
Mo       2.83         linear response  0.0

Occupation-matrix control in r²SCAN+U, polymorph S52, Co with 7 electrons: 12 of 12 starts converged (the shell has 10 high-spin fillings), and the lowest 10 are listed
start                            above lowest (eV an ion)  gap (eV)  moments (μB)
↑ z2 xz yz x2-y2 xy, ↓ z2 xz     0.0000                    1.49      Co |m| 2.64 to 2.64 Mo |m| 1.06 to 1.17
↑ z2 xz yz x2-y2 xy, ↓ xz x2-y2  0.0000                    1.49      Co |m| 2.64 to 2.64 Mo |m| 1.06 to 1.17
↑ z2 xz yz x2-y2 xy, ↓ x2-y2 xy  0.0000                    1.49      Co |m| 2.64 to 2.64 Mo |m| 1.06 to 1.17
↑ z2 xz yz x2-y2 xy, ↓ z2 x2-y2  0.0000                    1.49      Co |m| 2.64 to 2.64 Mo |m| 1.06 to 1.17
↑ z2 xz yz x2-y2 xy, ↓ z2 yz     0.0158                    1.48      Co |m| 2.64 to 2.64 Mo |m| 1.06 to 1.17
↑ z2 xz yz x2-y2 xy, ↓ xz yz     0.2137                    1.49      Co |m| 2.64 to 2.64 Mo |m| 1.06 to 1.17
↑ z2 xz yz x2-y2 xy, ↓ xz xy     0.2754                    1.53      Co |m| 2.63 to 2.64 Mo |m| 1.06 to 1.18
↑ z2 xz yz x2-y2 xy, ↓ yz xy     0.3238                    1.28      Co |m| 2.63 to 2.64 Mo |m| 1.06 to 1.17
↑ z2 xz yz x2-y2 xy, ↓ yz x2-y2  0.6544                    1.58      Co |m| 2.63 to 2.64 Mo |m| 1.06 to 1.17
↑ z2 xz yz x2-y2 xy, ↓ z2 xy     0.7149                    1.59      Co |m| 2.63 to 2.64 Mo |m| 1.05 to 1.16

Occupation-matrix control in r²SCAN+U, polymorph S52, Mo with 2 electrons: 12 of 12 starts converged (the shell has 10 high-spin fillings), and the lowest 10 are listed
start               above lowest (eV an ion)  gap (eV)  moments (μB)
↑ xz yz, ↓ none     0.0000                    1.50      Co |m| 2.64 to 2.64 Mo |m| 1.06 to 1.17
↑ xz x2-y2, ↓ none  0.0000                    1.50      Co |m| 2.64 to 2.64 Mo |m| 1.06 to 1.17
↑ yz x2-y2, ↓ none  0.0000                    1.50      Co |m| 2.64 to 2.64 Mo |m| 1.06 to 1.17
↑ z2 xz, ↓ none     0.0000                    1.50      Co |m| 2.64 to 2.64 Mo |m| 1.06 to 1.17
↑ z2 yz, ↓ none     0.0000                    1.50      Co |m| 2.64 to 2.64 Mo |m| 1.06 to 1.17
↑ z2 x2-y2, ↓ none  0.0000                    1.50      Co |m| 2.64 to 2.64 Mo |m| 1.06 to 1.17
↑ xz, ↓ xz          0.1781                    1.19      Co |m| 2.63 to 2.64 Mo |m| 0.01 to 1.12
↑ x2-y2 xy, ↓ none  0.2012                    0.81      Co |m| 2.64 to 2.64 Mo |m| 1.06 to 1.17
↑ z2 xy, ↓ none     0.2012                    0.82      Co |m| 2.64 to 2.64 Mo |m| 1.06 to 1.17
↑ xz xy, ↓ none     0.2062                    0.77      Co |m| 2.64 to 2.64 Mo |m| 1.06 to 1.17

U-ramping in r²SCAN+U, polymorph S52
share of U  E (eV)        gap (eV)
0           -61296.92788  0.213
0.1         -61295.71954  0.33
0.2         -61294.52469  0.463
0.4         -61292.17211  0.724
0.6         -61289.86393  0.984
0.8         -61287.59632  1.246
1           -61285.36663  1.496

The routes to the ground state at that U, polymorph S52. Each is named for its start, which the run is free to leave. The fillings tried have the nominal charge's count of electrons, or one within an electron of it. Where none of them beat the state that the search began with, an element's lowest filling is that state's
route                          E (eV)        gap (eV)  moments (μB)
lowest of all                  -61285.4185   1.439     Co +2.64,+2.64,-2.63 Mo +1.06,-1.11,+1.06,+1.08,+1.16
each element's lowest filling  -61285.36678  1.494     Co +2.64,+2.64,+2.64 Mo +1.06,+1.15,+1.06,+1.09,+1.17
Our code's search              -61285.4185   1.439     Co +2.64,+2.64,-2.63 Mo +1.06,-1.11,+1.06,+1.08,+1.16
U-ramping                      -61285.36663  1.496     Co +2.64,+2.64,+2.64 Mo +1.06,+1.15,+1.06,+1.09,+1.17

Unlike fillings after relaxation of the cell and atoms in r²SCAN+U+D4, polymorph S52. The spin orders are calculated on filling 1
state      atoms  volume (Å³ an atom)  space group  E (eV)        gap (eV)  moments (μB)
filling 1  34     13.125               Cm           -61287.27668  1.513     Co +2.66,+2.66,+2.65 Mo +1.07,+1.16,+1.07,+1.10,+1.18
filling 2  34     13.139               Cm           -61287.24549  1.509     Co +2.66,+2.66,+2.64 Mo +1.07,+1.16,+1.07,+1.10,+1.18
filling 3  34     13.116               P1           -61284.99255  1.674     Co +2.66,+2.66,+2.64 Mo +0.01,+0.01,+0.01,+0.00,+0.02

The same in HSE06+D4, polymorph S52
state      E (eV)        gap (eV)  moments (μB)
filling 1  -61189.00883  1.778     Co +2.65,+2.65,+2.64 Mo +1.06,+1.15,+1.06,+1.09,+1.18
filling 2  -61188.97662  1.774     Co +2.65,+2.65,+2.64 Mo +1.06,+1.15,+1.06,+1.09,+1.18
filling 3  -61187.06588  1.834     Co +2.65,+2.65,+2.64 Mo +0.01,+0.01,+0.01,+0.00,+0.03

The primitive cell to which the supercells and wavevectors below refer, and its spins, polymorph S52
a =   4.8802  -5.9019   0.0289  (Å; length 7.658)
b =   4.8812   5.9028   0.0378  (Å; length 7.660)
c =   0.0362   0.0058   7.7457  (Å; length 7.746)
element  fractional position   moment (μB)
Co       0.6327 0.0890 0.3954  +2.66
Co       0.0884 0.6332 0.3970  +2.66
Co       0.5520 0.5524 0.8999  +2.65
Mo       0.6171 0.0698 0.8939  +1.07
Mo       0.1499 0.1502 0.4037  +1.16
Mo       0.0692 0.6175 0.8956  +1.07
Mo       0.1340 0.1344 0.9110  +1.10
Mo       0.5737 0.5742 0.4033  +1.18
